# Excerpts of the DFT runs: MoXeO3

Calculated with VASP (r²SCAN+rVV10).

The nominal charges in MoXeO3 are Mo +4, Xe +2 and O -2.

VASP, the last line of OSZICAR for every state that had DFT:
polymorph S206, state S206, 60 atoms: 1 F= -.90675968E+03 E0= -.90675968E+03  d E =-.344418E-16
    E0 / atoms = -906.75968 / 60 = -15.11266 eV
polymorph S227, state S227, 40 atoms: 1 F= -.60444494E+03 E0= -.60444494E+03  d E =-.185511E-52
    E0 / atoms = -604.44494 / 40 = -15.11112 eV
polymorph S1, state S1, 30 atoms: 1 F= -.45327281E+03 E0= -.45327281E+03  d E =-.579681E-11
    E0 / atoms = -453.27281 / 30 = -15.10909 eV
polymorph S2, state S2, 20 atoms: 1 F= -.30217360E+03 E0= -.30217360E+03  d E =-.821546E-14
    E0 / atoms = -302.17360 / 20 = -15.10868 eV
polymorph S4, state S4, 60 atoms: 1 F= -.90650587E+03 E0= -.90650587E+03  d E =-.400439E-14
    E0 / atoms = -906.50587 / 60 = -15.10843 eV
polymorph S6, state S6, 30 atoms: 1 F= -.45325032E+03 E0= -.45325032E+03  d E =-.657061E-43
    E0 / atoms = -453.25032 / 30 = -15.10834 eV
polymorph S7, state S7, 30 atoms: 1 F= -.45324972E+03 E0= -.45324972E+03  d E =-.350563E-15
    E0 / atoms = -453.24972 / 30 = -15.10832 eV
polymorph S9, state S9, 40 atoms: 1 F= -.60432186E+03 E0= -.60432186E+03  d E =-.265344E-38
    E0 / atoms = -604.32186 / 40 = -15.10805 eV
polymorph S5, state S5, 40 atoms: 1 F= -.60430693E+03 E0= -.60430693E+03  d E =-.264794E-15
    E0 / atoms = -604.30693 / 40 = -15.10767 eV
polymorph S8, state S8, 60 atoms: 1 F= -.90643844E+03 E0= -.90643844E+03  d E =-.317529E-12
    E0 / atoms = -906.43844 / 60 = -15.10731 eV
polymorph S51, state S51, 30 atoms: 1 F= -.45319789E+03 E0= -.45319789E+03  d E =-.151469E-14
    E0 / atoms = -453.19789 / 30 = -15.10660 eV
polymorph S63, state S63, 40 atoms: 1 F= -.60424723E+03 E0= -.60424723E+03  d E =-.939958E-27
    E0 / atoms = -604.24723 / 40 = -15.10618 eV
polymorph S51, state S62, 30 atoms: 1 F= -.45317163E+03 E0= -.45317163E+03  d E =-.186465E-58
    E0 / atoms = -453.17163 / 30 = -15.10572 eV
polymorph S69, state S69, 40 atoms: 1 F= -.60422507E+03 E0= -.60422507E+03  d E =-.353386E-20
    E0 / atoms = -604.22507 / 40 = -15.10563 eV
polymorph S112, state S112, 30 atoms: 1 F= -.45312423E+03 E0= -.45312423E+03  d E =-.534157E-61
    E0 / atoms = -453.12423 / 30 = -15.10414 eV
The same for the competing phases that are in no reaction up to 1200 K:
Mo9O26, 140 atoms: 1 F= -.18550530E+04 E0= -.18550105E+04  d E =-.850286E-01
    E0 / atoms = -1855.01050 / 140 = -13.25008 eV
O2 (a lone molecule), 2 atoms: 1 F= -.11518314E+02 E0= -.11518314E+02  d E =-.718967E-29  mag=     2.0000
    E0 / atoms = -11.51831 / 2 = -5.75916 eV

VASP's OSZICAR for state S227:
       N       E                     dE             d eps       ncg     rms          rms(c)
DAV:   1    -0.605601946434E+03   -0.60560E+03   -0.82934E+00  7506   0.153E+01    0.720E+00
DAV:   2    -0.604826232222E+03    0.77571E+00   -0.38750E+00  8469   0.164E+01    0.538E+00
DAV:   3    -0.604437173148E+03    0.38906E+00   -0.60216E-01  7920   0.623E+00    0.121E+00
DAV:   4    -0.604444715329E+03   -0.75422E-02   -0.14053E-01  7389   0.166E+00    0.638E-01
DAV:   5    -0.604445055625E+03   -0.34030E-03   -0.14931E-02  7983   0.709E-01    0.232E-01
DAV:   6    -0.604445015558E+03    0.40067E-04   -0.16401E-03  7722   0.224E-01    0.113E-01
DAV:   7    -0.604444939202E+03    0.76356E-04   -0.68960E-04  7947   0.128E-01    0.403E-02
DAV:   8    -0.604444944630E+03   -0.54282E-05   -0.65643E-05  6300   0.546E-02
   1 F= -.60444494E+03 E0= -.60444494E+03  d E =-.185511E-52

VASP's OUTCAR for state S227, positions and forces, with the atoms in the order O O O O O O O O O O O O O O O O O O O O O O O O Mo Mo Mo Mo Mo Mo Mo Mo Xe Xe Xe Xe Xe Xe Xe Xe:
 POSITION                                       TOTAL-FORCE (eV/Angst)
 -----------------------------------------------------------------------------------
     14.00426      3.25307      1.50255         0.014406     -0.006293      0.004749
      1.65315      6.67993      5.89187         0.003211      0.000140     -0.017310
     11.99857      5.12530      1.39454        -0.001922     -0.001432     -0.002192
      3.59704      1.70020      6.49514         0.001922      0.001432      0.002192
     14.14615      1.38829      7.80443         0.003078      0.007102      0.019615
      1.44945      5.43721      0.08525        -0.003078     -0.007102     -0.019615
      1.59135      3.57243      6.38713        -0.014406      0.006293     -0.004749
     13.94246      0.14557      1.99781        -0.003211     -0.000140      0.017310
      2.33362      1.47585      0.30669         0.025363     -0.000306     -0.007173
     13.26199      5.34965      7.58299        -0.025363      0.000306      0.007173
     -0.31294      1.71496      5.97250        -0.002938     -0.001116      0.003128
     15.90854      5.11054      1.91718         0.002938      0.001116     -0.003128
     13.52769      3.26718      5.93014        -0.003211      0.000140      0.017310
      2.00611      6.66582      2.45480        -0.014406     -0.006293     -0.004749
     11.58380      5.11295      5.32686        -0.001922      0.001432     -0.002192
      4.01180      1.71255      2.56282         0.001922     -0.001432      0.002192
     14.56092      2.02446      3.87210         0.003078     -0.007102      0.019615
      1.03469      4.80104      4.01758        -0.003078      0.007102     -0.019615
      2.06791      3.55832      1.95954         0.003211     -0.000140     -0.017310
     13.58949      0.15968      5.43488         0.014406      0.006293      0.004749
      1.91885      1.93690      4.23902         0.025363      0.000306     -0.007173
     13.67676      4.88860      3.65066        -0.025363     -0.000306      0.007173
      0.10183      1.69779      2.04017        -0.002938      0.001116      0.003128
     15.49378      5.12771      5.84951         0.002938     -0.001116     -0.003128
      1.21159      5.16598      1.76493         0.006362      0.003078      0.026367
     14.38402      1.65952      6.12475        -0.006362     -0.003078     -0.026367
     13.67164      5.15482      1.40127         0.015103      0.006238     -0.014093
      1.92397      1.67068      6.48841        -0.015103     -0.006238      0.014093
      0.79682      5.07227      5.69726         0.006362     -0.003078      0.026367
     14.79878      1.75323      2.19242        -0.006362      0.003078     -0.026367
     13.25687      5.08343      5.33360         0.015103     -0.006238     -0.014093
      2.33873      1.74207      2.55608        -0.015103      0.006238      0.014093
      8.24554      5.05483      6.94690         0.000260      0.002079      0.001150
      7.35007      1.77067      0.94278        -0.000260     -0.002079     -0.001150
      5.01782      5.23484      0.59274         0.003121      0.004284      0.003195
     10.57779      1.59066      7.29694        -0.003121     -0.004284     -0.003195
      8.66030      5.18342      3.01457         0.000260     -0.002079      0.001150
      6.93530      1.64208      4.87511        -0.000260      0.002079     -0.001150
      4.60305      5.00341      4.52507         0.003121     -0.004284      0.003195
     10.99255      1.82209      3.36461        -0.003121      0.004284     -0.003195
 -----------------------------------------------------------------------------------
    total drift:                               -0.000000     -0.000000      0.000000
